# Carrier masses: CsPoF3, polymorph S3

The nominal charges in CsPoF3 are Cs +1, Po +2 and F -1.

Band edges (VASP, r²SCAN without spin–orbit coupling; interpolated by BoltzTraP2)
| State | Share that it stands for at 300 K | k-points | Valence top (eV) | Conduction bottom (eV) | Gap (eV) | Fit's miss at held-out points (meV) |
| --- | --- | --- | --- | --- | --- | --- |
| S3 | 1.00 | 76 | 1.123 | 2.785 | 1.662 | 0.5 |

Effective masses at 300 K and a net doping of 10¹⁷ per cm³, in mₑ (BoltzTraP2; the conductivity mass is the harmonic mean of three perpendicular axes; k and [u v w], a lattice direction within 8°, refer to the cell that was run, which may be oblique and unlike the conventional one, and directions in round brackets are Cartesian in its frame; ± is the largest change with a tenth of the k-points left out)
| State | Carriers | Edge's character in the run that relaxed the cell | Edge at k | Valleys there, with spin | Band's width (eV) | Conductivity mass | Lightest | Heaviest | Density-of-states mass |
| --- | --- | --- | --- | --- | --- | --- | --- | --- | --- |
| S3 | holes | Po p 77%, F p 15% | (0.5, 0.5, 0) | 2 | 0.21 | 2.01 ± 0.03 | 0.68 along [−1 1 0] | over 30 along [1 1 1] | 5.5 |
| S3 | electrons | Po p 75% | (0.5, 0, 0) | 2 | 0.06 | 21.3 ± 0.2 | 7.4 along [1 0 0] | over 30 along [−1 2 2] | 9.6 |

The undoped crystal, with the gap for atoms at rest widened by 1.60 eV, as the dielectric-dependent hybrid of r²SCAN widens it
| State | T (K) | Gap (eV) | N_c (per cm³) | N_v (per cm³) | Carriers of each kind (per cm³) |
| --- | --- | --- | --- | --- | --- |
| S3 | 300 | 3.26 | 7.4×10²⁰ | 3.3×10²⁰ | 2.0×10⁻⁷ |
| S3 | 600 | 3.26 | 1.2×10²¹ | 5.9×10²⁰ | 1.7×10⁷ |
| S3 | 900 | 3.26 | 1.4×10²¹ | 8.3×10²⁰ | 7.9×10¹¹ |

No mobility from the Boltzmann equation
For holes: It would need the static permittivity and the elastic constants of this cell from DFT.
For electrons: The electrons' conductivity mass is over 3 electron masses, so they would go only about an atomic spacing between collisions, and band transport doesn't describe them.

Wall time and hardware
VASP, r²SCAN, the density and the bands at 76 k-points, with their fit; 40 atoms; 8043 s on 16 CPUs (AMD EPYC)
BoltzTraP2, four fits of the bands with their transport sums; 40 atoms; 4 s on 4 CPUs (AMD EPYC)
BoltzTraP2, one fit with the sums for the Hall factor; 40 atoms; 4 s on 16 CPUs (AMD EPYC)
